# Excerpts of the DFT runs: Na8Li7Ga7Cu8Br30

Calculated with VASP (r²SCAN+rVV10).

The nominal charges in Na8Li7Ga7Cu8Br30 are Na +1, Li +1, Ga +1, Cu +1 and Br -1.

VASP, the last line of OSZICAR for every state that had DFT:
polymorph S4, state S4, 60 atoms: 1 F= -.67240931E+03 E0= -.67240931E+03  d E =-.567534E-16
    E0 / atoms = -672.40931 / 60 = -11.20682 eV
polymorph F1-3, state F1-3, 60 atoms: 1 F= -.67240480E+03 E0= -.67240480E+03  d E =-.204434E-38
    E0 / atoms = -672.40480 / 60 = -11.20675 eV
polymorph S8, state S8, 60 atoms: 1 F= -.67235181E+03 E0= -.67235181E+03  d E =-.792007E-34
    E0 / atoms = -672.35181 / 60 = -11.20586 eV
polymorph F1-10, state F1-10, 60 atoms: 1 F= -.67232806E+03 E0= -.67232806E+03  d E =-.194062E-24
    E0 / atoms = -672.32806 / 60 = -11.20547 eV
polymorph F1, state F1-1, 60 atoms: 1 F= -.67222301E+03 E0= -.67222301E+03  d E =-.614065E-45
    E0 / atoms = -672.22301 / 60 = -11.20372 eV
polymorph F1-18, state F1-18, 60 atoms: 1 F= -.67211280E+03 E0= -.67211280E+03  d E =-.970084E-35
    E0 / atoms = -672.11280 / 60 = -11.20188 eV
polymorph F1, state F1-258, 60 atoms: 1 F= -.67187105E+03 E0= -.67187105E+03  d E =-.789452E-42
    E0 / atoms = -671.87105 / 60 = -11.19785 eV
polymorph S26, state S26, 60 atoms: 1 F= -.67160098E+03 E0= -.67160098E+03  d E =-.744202E-47
    E0 / atoms = -671.60098 / 60 = -11.19335 eV
polymorph S44, state S44, 60 atoms: 1 F= -.67159615E+03 E0= -.67159615E+03  d E =-.134279E-33
    E0 / atoms = -671.59615 / 60 = -11.19327 eV
polymorph S44, state S21, 60 atoms: 1 F= -.67157271E+03 E0= -.67157271E+03  d E =-.610395E-25
    E0 / atoms = -671.57271 / 60 = -11.19288 eV
polymorph S26, state S88, 60 atoms: 1 F= -.67154140E+03 E0= -.67154140E+03  d E =-.131499E-30
    E0 / atoms = -671.54140 / 60 = -11.19236 eV
polymorph F1, state F1-619, 60 atoms: 1 F= -.67148892E+03 E0= -.67148892E+03  d E =-.224772E-17
    E0 / atoms = -671.48892 / 60 = -11.19148 eV
polymorph F1, state F1-1034, 60 atoms: 1 F= -.67136286E+03 E0= -.67136286E+03  d E =-.377101E-18
    E0 / atoms = -671.36286 / 60 = -11.18938 eV
polymorph F1, state F1-SQS, 60 atoms: 1 F= -.66971765E+03 E0= -.66971765E+03  d E =-.617163E-14
    E0 / atoms = -669.71765 / 60 = -11.16196 eV
The same for the competing phases that are in no reaction up to 1200 K:
NaBr (a lone molecule), 2 atoms: 1 F= -.17660281E+02 E0= -.17660281E+02  d E =-.477966E-25
    E0 / atoms = -17.66028 / 2 = -8.83014 eV
LiBr (a lone molecule), 2 atoms: 1 F= -.18454312E+02 E0= -.18454312E+02  d E =-.121078E-43
    E0 / atoms = -18.45431 / 2 = -9.22716 eV
CuBr (a lone molecule), 2 atoms: 1 F= -.21601075E+02 E0= -.21601075E+02  d E =-.271631E-19
    E0 / atoms = -21.60108 / 2 = -10.80054 eV

VASP's OSZICAR for state S4:
       N       E                     dE             d eps       ncg     rms          rms(c)
DAV:   1    -0.672589329935E+03   -0.67259E+03   -0.11405E+01  5224   0.113E+01    0.716E+00
DAV:   2    -0.672415493922E+03    0.17384E+00   -0.34377E+00  5712   0.163E+01    0.469E+00
DAV:   3    -0.672378160099E+03    0.37334E-01   -0.77932E-01  7288   0.610E+00    0.342E+00
DAV:   4    -0.672396415602E+03   -0.18256E-01   -0.28807E-01  8520   0.167E+00    0.440E+00
DAV:   5    -0.672401422507E+03   -0.50069E-02   -0.56831E-02  8032   0.711E-01    0.590E+00
DAV:   6    -0.672409021441E+03   -0.75989E-02   -0.63623E-02  7600   0.784E-01    0.441E+00
DAV:   7    -0.672411649332E+03   -0.26279E-02   -0.52651E-02  8824   0.884E-01    0.402E+00
DAV:   8    -0.672411868096E+03   -0.21876E-03   -0.75981E-03  7800   0.277E-01    0.475E+00
DAV:   9    -0.672412231921E+03   -0.36382E-03   -0.45320E-03  8528   0.226E-01    0.465E+00
DAV:  10    -0.672412707030E+03   -0.47511E-03   -0.17803E-03  8072   0.846E-02    0.451E+00
DAV:  11    -0.672411290635E+03    0.14164E-02   -0.13240E-03  6944   0.160E-01    0.509E+00
DAV:  12    -0.672412295879E+03   -0.10052E-02   -0.11600E-03  7304   0.964E-02    0.465E+00
DAV:  13    -0.672411761038E+03    0.53484E-03   -0.20416E-02  8832   0.334E-01    0.198E+00
DAV:  14    -0.672411213782E+03    0.54726E-03   -0.17541E-03  6912   0.153E-01    0.158E+00
DAV:  15    -0.672409808932E+03    0.14049E-02   -0.86272E-04  8080   0.132E-01    0.796E-01
DAV:  16    -0.672410214808E+03   -0.40588E-03   -0.29067E-04  6832   0.613E-02    0.127E+00
DAV:  17    -0.672410708514E+03   -0.49371E-03   -0.11970E-04  6032   0.489E-02    0.166E+00
DAV:  18    -0.672409774861E+03    0.93365E-03   -0.47178E-04  6384   0.125E-01    0.761E-01
DAV:  19    -0.672409400952E+03    0.37391E-03   -0.34379E-04  6784   0.435E-02    0.318E-01
DAV:  20    -0.672409270223E+03    0.13073E-03   -0.37675E-05  4528   0.186E-02    0.218E-01
DAV:  21    -0.672409298823E+03   -0.28600E-04   -0.11406E-05  3968   0.130E-02    0.223E-01
DAV:  22    -0.672409333329E+03   -0.34506E-04   -0.57031E-06  3840   0.113E-02    0.223E-01
DAV:  23    -0.672409311829E+03    0.21500E-04   -0.89085E-06  3712   0.177E-02    0.189E-01
DAV:  24    -0.672409313649E+03   -0.18199E-05   -0.15336E-05  3536   0.158E-02
   1 F= -.67240931E+03 E0= -.67240931E+03  d E =-.567534E-16

VASP's OUTCAR for state S4, positions and forces, with the atoms in the order Li Li Li Li Li Li Li Na Na Na Na Na Na Na Na Cu Cu Cu Cu Cu Cu Cu Cu Ga Ga Ga Ga Ga Ga Ga Br Br Br Br Br Br Br Br Br Br Br Br Br Br Br Br Br Br Br Br Br Br Br Br Br Br Br Br Br Br:
 POSITION                                       TOTAL-FORCE (eV/Angst)
 -----------------------------------------------------------------------------------
      7.48191      0.04252      3.59064         0.006003     -0.005116     -0.014958
      6.10831      6.51122      2.06975         0.014873      0.009233      0.014067
      5.15707      2.65236      1.78869         0.000627      0.010738     -0.008410
      0.24534     10.24913      1.37166         0.005405      0.012197      0.011584
     -0.62003      6.00278      1.04676        -0.004223     -0.001812     -0.014287
      3.58008      0.36107      4.58784         0.005887      0.011253     -0.005295
     -2.19694      3.84160      3.98417        -0.001136     -0.009992      0.003298
      1.53736     -0.15567     11.42463         0.001836     -0.005231     -0.003595
      1.54232      3.28471      3.08280        -0.000941     -0.001240      0.000439
      5.66686     -0.84662     10.32918         0.009116     -0.003790     -0.000316
      4.78207     -4.59978      9.81496         0.000473      0.006430     -0.004198
      0.70129     -0.69314      2.35999        -0.009635     -0.000245      0.010528
     -0.02819      1.07407      6.28276         0.002294     -0.001285     -0.002490
      9.09716      2.17785      0.53529         0.004231      0.007981      0.003430
     -1.28142      8.13839      4.26435         0.001824      0.002971     -0.001053
      2.39055      8.23737      3.19631        -0.005586     -0.000126      0.004110
      0.78372      6.06707      6.04854        -0.020746     -0.006330      0.005465
      3.62033      3.82643      7.07473        -0.024116      0.004691     -0.011695
      0.93491      3.82534     10.00925        -0.016450     -0.001956     -0.007637
     -1.86619     -1.42072      8.40120        -0.019226     -0.013516     -0.005200
      5.49881      3.64454      8.60622         0.013540      0.000540     -0.000449
      2.35024     -1.71637      7.33099         0.010824      0.000721     -0.002016
     -2.39145      5.76707      7.25272        -0.004450      0.001824      0.000243
      2.47448      4.25860     11.70947         0.003304     -0.006299      0.020335
      0.88985     -4.06056     10.81762        -0.001196     -0.014506     -0.005646
      6.71803      2.23462      7.03449         0.005766      0.003471      0.012701
      4.54153      5.08746      5.26042         0.003320     -0.000906     -0.007480
     -3.62428      3.01638     10.38239         0.006918     -0.002290     -0.008483
      9.58095     -3.13373      6.56929         0.006143     -0.021274     -0.005424
      3.63460      2.11267      8.77738        -0.003774     -0.027551      0.006691
     -0.86963      1.56271      3.39771        -0.003444     -0.001044      0.000872
      4.47354      9.39560      2.48985         0.046673      0.028456     -0.011195
      3.99224      4.90592      2.66919         0.012015      0.001372      0.004455
     -1.61540      3.59920      6.64271         0.008916     -0.004328     -0.007767
      7.99187     -0.18216      6.46705         0.008847     -0.011178     -0.004554
      2.85459      7.32869      5.33270         0.008828      0.009113     -0.000150
     -1.34059      4.62223     10.45830        -0.000882     -0.001221      0.008054
     -2.43512      0.71532     10.15619         0.002062      0.020952      0.021459
      7.25322     -3.01289      9.40637         0.001030      0.005949     -0.005152
      3.09738      0.90871      2.05153         0.007556      0.004664      0.013270
     -2.21365      8.56972      1.37270         0.015000      0.009330      0.005044
      7.72450      4.56281      1.46846        -0.005574      0.005766      0.006104
      2.37979      2.36264      5.57029        -0.004850     -0.024960     -0.009561
      1.45525     -1.24874      5.09341        -0.022802     -0.018146     -0.012482
      6.74567      6.45761      4.57689        -0.012668     -0.008243      0.006160
      1.77483      5.20562      8.05999        -0.004307     -0.009247     -0.002813
      1.14490      1.61868      9.05149         0.019925     -0.003159      0.001371
      0.49415     -1.79864      8.85346        -0.003328      0.016073      0.020828
      6.73870      0.57051      1.06191        -0.005334      0.003760      0.002274
      1.39730      7.65425      1.12945        -0.015764     -0.014632     -0.010207
      0.78736      3.81260      0.48390         0.002095      0.007206     -0.001529
      6.16009      2.26964      4.38070        -0.005114     -0.002455     -0.004146
      5.20149     -1.51365      3.96567        -0.001201      0.005436     -0.000960
     -0.14378      5.51614      3.91741        -0.010462     -0.002865     -0.007587
     -4.54801      5.98731      8.20349        -0.009812      0.026109     -0.005511
      4.21314     -0.19844      7.79236         0.002920      0.014231      0.008020
     -0.94264      7.66798      7.20830         0.005895     -0.003554     -0.003347
      4.61702      5.62857     11.48064        -0.012087     -0.009252      0.006597
      4.03978      1.36183     11.29887        -0.016093      0.001766     -0.002508
      3.35987     -2.47785     11.05687         0.001054      0.005517      0.000701
 -----------------------------------------------------------------------------------
    total drift:                                0.030704      0.020875      0.000486
